# Tests for magnetic moments: LuTiFeIrPt

LuTiFeIrPt is treated as an alloy, with no charges.

Our DFT code, spin-polarised r²SCAN, polymorph F2 (state F2-1), seeded moments: parallel (some lines and columns)
Crystal: 40 atoms, lattice volume = 648.287 Å³
Starting moments: Σ|m| = 33.42 μB on 20 of 40 sites
SCF iter   1: F=-369078.995059 eV  dr2=8.43e2  M=16.763 μB ∫|m|=18.680 μB
SCF iter   2: F=-369634.209514 eV  dr2=1.81e2  M=21.764 μB ∫|m|=23.674 μB
SCF iter  13: F=-369786.946528 eV  dr2=1.30e-2  M=14.072 μB ∫|m|=29.441 μB
SCF iter  24: F=-369786.954777 eV  dr2=1.27e-6  M=14.037 μB ∫|m|=29.899 μB
SCF converged after 24 iterations
Magnetization: 14.0373 μB (359.0186 up, 344.9814 down)
Absolute magnetization: 29.9397 μB (∫|ρ↑−ρ↓|, with the PAW one-centre terms)
E sigma→0 (E₀):  -369786.885371 eV
